# A pull to the peak of the stress for F1-1: Ca5Mg4H14S2

Its self-consistent runs, the preliminary ones and those for corrections included. Energies and band edges depend on the cutoff and k-points, and different programs and functionals share no zero. A gap that is reported also takes in k-points off these meshes
| Program | Functional | Cutoff (eV) | Cell | Å³/atom | k-points | Energy (eV) | Band edges on its mesh (eV) | Pressure (GPa) | Largest force (eV/Å) |
| --- | --- | --- | --- | --- | --- | --- | --- | --- | --- |
| Our DFT code | r2scan+rvv10 | 500 | Ca10Mg8H28S4 | 12.221 | 10 | −37721.19204 | 4.6508 7.8475 | −0.002 | 0.0028 |
| Our DFT code | r2scan+rvv10 | 500 | Ca10Mg8H28S4 | 12.221 | 36 | −37721.19204 | 4.7364 7.8340 | −0.002 | 0.0028 |
| Our DFT code | r2scan+rvv10 | 500 | Ca10Mg8H28S4 | 12.274 | 14 | −37721.17455 | 4.6601 7.8156 | −0.307 | 0.0016 |
| Our DFT code | r2scan+rvv10 | 500 | Ca10Mg8H28S4 | 12.397 | 14 | −37721.15881 | 4.5535 7.7278 | −0.752 | 0.0003 |
| Our DFT code | r2scan+rvv10 | 500 | Ca10Mg8H28S4 | 12.397 | 14 | −37721.15747 | 4.5577 7.7220 | −0.780 | 0.0012 |
| Our DFT code | r2scan+rvv10 | 500 | Ca10Mg8H28S4 | 12.274 | 14 | −37721.16168 | 4.6780 7.8232 | −0.289 | 0.0012 |
| Our DFT code | r2scan+rvv10 | 500 | Ca10Mg8H28S4 | 12.274 | 14 | −37721.16020 | 4.6619 7.8134 | −0.303 | 0.0016 |
| Our DFT code | r2scan+rvv10 | 500 | Ca10Mg8H28S4 | 12.274 | 14 | −37721.15965 | 4.6594 7.8189 | −0.299 | 0.0011 |
| Our DFT code | r2scan+rvv10 | 500 | Ca10Mg8H28S4 | 12.274 | 14 | −37721.17455 | 4.6605 7.8161 | −0.304 | 0.0020 |
| Our DFT code | r2scan+rvv10 | 500 | Ca10Mg8H28S4 | 12.425 | 14 | −37720.92796 | 4.5777 7.7242 | −1.064 | 0.0015 |
| Our DFT code | r2scan+rvv10 | 500 | Ca10Mg8H28S4 | 12.442 | 14 | −37720.92841 | 4.5638 7.7108 | −1.128 | 0.0007 |
| Our DFT code | r2scan+rvv10 | 500 | Ca10Mg8H28S4 | 12.652 | 14 | −37720.23652 | 4.4111 7.5209 | −1.826 | 0.0020 |
| Our DFT code | r2scan+rvv10 | 500 | Ca10Mg8H28S4 | 12.686 | 14 | −37720.24000 | 4.3800 7.4995 | −1.913 | 0.0082 |
| Our DFT code | r2scan+rvv10 | 500 | Ca10Mg8H28S4 | 12.690 | 14 | −37720.24045 | 4.3759 7.4979 | −1.920 | 0.0034 |
| Our DFT code | r2scan+rvv10 | 500 | Ca10Mg8H28S4 | 12.922 | 14 | −37719.34175 | 4.0669 7.3030 | −2.257 | 0.0047 |
| Our DFT code | r2scan+rvv10 | 500 | Ca10Mg8H28S4 | 12.925 | 14 | −37719.35168 | 4.0472 7.3101 | −2.179 | 0.0076 |
| Our DFT code | r2scan+rvv10 | 500 | Ca10Mg8H28S4 | 12.938 | 14 | −37719.35310 | 4.0308 7.3039 | −2.179 | 0.0030 |
| Our DFT code | r2scan+rvv10 | 500 | Ca10Mg8H28S4 | 13.170 | 14 | −37718.35461 | 3.8572 7.1914 | −2.024 | 0.0042 |
| Our DFT code | r2scan+rvv10 | 500 | Ca10Mg8H28S4 | 13.230 | 14 | −37718.36999 | 3.8122 7.1497 | −2.146 | 0.0048 |
| Our DFT code | r2scan+rvv10 | 500 | Ca10Mg8H28S4 | 13.268 | 14 | −37718.37389 | 3.7744 7.1152 | −2.143 | 0.0064 |
| Our DFT code | r2scan+rvv10 | 500 | Ca10Mg8H28S4 | 13.284 | 14 | −37718.37482 | 3.7559 7.1006 | −2.132 | 0.0045 |
| Our DFT code | r2scan+rvv10 | 500 | Ca10Mg8H28S4 | 12.816 | 14 | −37719.80685 | 4.1809 7.3959 | −2.073 | 0.0035 |
| Our DFT code | r2scan+rvv10 | 500 | Ca10Mg8H28S4 | 12.807 | 14 | −37719.81289 | 4.1862 7.4000 | −2.061 | 0.0023 |
| Our DFT code | r2scan+rvv10 | 500 | Ca10Mg8H28S4 | 12.801 | 14 | −37719.81355 | 4.1907 7.4036 | −2.044 | 0.0016 |
| Our DFT code | r2scan+rvv10 | 500 | Ca10Mg8H28S4 | 13.112 | 14 | −37718.86231 | 3.9015 7.1946 | −2.365 | 0.0034 |
| Our DFT code | r2scan+rvv10 | 500 | Ca10Mg8H28S4 | 13.080 | 14 | −37718.86443 | 3.9391 7.2087 | −2.357 | 0.0043 |
| Our DFT code | r2scan+rvv10 | 500 | Ca10Mg8H28S4 | 13.010 | 14 | −37719.11214 | 3.9804 7.2528 | −2.287 | 0.0085 |
| Our DFT code | r2scan+rvv10 | 500 | Ca10Mg8H28S4 | 13.183 | 14 | −37718.61267 | 3.8558 7.1590 | −2.346 | 0.0026 |
| Our DFT code | r2scan+rvv10 | 500 | Ca10Mg8H28S4 | 13.153 | 14 | −37718.61365 | 3.8903 7.1706 | −2.345 | 0.0030 |
